# Thermodynamic integration for S2: Ga2Ir3Pb3O12

Its self-consistent runs, the preliminary ones and those for corrections included. Energies and band edges depend on the cutoff and k-points, and different programs and functionals share no zero
| Program | Functional | Cutoff (eV) | Cell | Å³/atom | k-points | Energy (eV) | Pressure (GPa) | Largest force (eV/Å) |
| --- | --- | --- | --- | --- | --- | --- | --- | --- |
| VASP | r2scan+rvv10 | 600 | Pb3Ga2Ir3O12 | 12.341 | 106 | −441.29763 | −0.043 | 0.0282 |
| VASP | r2scan+rvv10 | 600 | Pb6Ga4Ir6O24 | 15.408 | 26 | −859.37310 | 2.379 | 6.1603 |
| VASP | r2scan+rvv10 | 600 | Pb6Ga4Ir6O24 | 13.427 | 23 | −868.81901 | −2.401 | 8.5645 |
| VASP | r2scan+rvv10 | 600 | Pb6Ga4Ir6O24 | 16.474 | 26 | −859.38826 | 2.019 | 5.2099 |
| VASP | r2scan+rvv10 | 600 | Pb6Ga4Ir6O24 | 12.360 | 26 | −879.88366 | 0.023 | 4.1430 |
| VASP | r2scan+rvv10 | 600 | Pb6Ga4Ir6O24 | 15.869 | 26 | −855.42640 | −4.913 | 5.0520 |
| VASP | r2scan+rvv10 | 600 | Pb6Ga4Ir6O24 | 17.286 | 23 | −851.81811 | −4.458 | 6.5721 |
| VASP | r2scan+rvv10 | 600 | Pb6Ga4Ir6O24 | 13.550 | 26 | −868.19934 | −4.173 | 5.1009 |
| VASP | r2scan+rvv10 | 600 | Pb6Ga4Ir6O24 | 13.059 | 26 | −874.80418 | −6.222 | 5.0005 |
| VASP | r2scan+rvv10 | 600 | Pb6Ga4Ir6O24 | 18.232 | 26 | −850.20212 | −3.275 | 4.2862 |
| VASP | r2scan+rvv10 | 600 | Pb6Ga4Ir6O24 | 12.909 | 23 | −873.66311 | −0.090 | 4.4366 |
| VASP | r2scan+rvv10 | 600 | Pb6Ga4Ir6O24 | 12.707 | 26 | −878.75147 | 0.278 | 3.5653 |
| VASP | r2scan+rvv10 | 600 | Pb6Ga4Ir6O24 | 12.563 | 26 | −877.57451 | 4.200 | 5.2833 |
| VASP | r2scan+rvv10 | 600 | Pb6Ga4Ir6O24 | 12.918 | 26 | −872.27881 | 1.202 | 6.9396 |
